# A search for the first reaction for F1-1: Na9CaCu9Hg6Pd2Br36

Its self-consistent runs, the preliminary ones and those for corrections included. Energies and band edges depend on the cutoff and k-points, and different programs and functionals share no zero
| Program | Functional | Cutoff (eV) | Cell | Å³/atom | k-points | Energy (eV) | Pressure (GPa) | Largest force (eV/Å) |
| --- | --- | --- | --- | --- | --- | --- | --- | --- |
| VASP | r2scan+rvv10 (spin) | 500 | Ca1Br2 | 35.056 | 20 | −44.69833 |  | 0.0141 |
| VASP | r2scan+rvv10 | 600 | Ca1Br2 | 32.363 | 12 | −44.72710 | −0.009 | 0.0012 |
| VASP | r2scan+rvv10 | 600 | Ca1Br2 | 32.318 | 12 | −44.72714 | −0.000 | 0.0004 |
| VASP | r2scan+rvv10 | 600 | Ca1Br2 | 32.318 | 60 | −44.73030 | −0.004 | 0.0033 |
| VASP | r2scan+rvv10 (spin) | 500 | Br4Cu3 | 24.373 | 6 | −86.81515 |  | 0.0419 |
| VASP | r2scan+rvv10 | 600 | Br4Cu3 | 23.673 | 8 | −86.79821 | 0.002 | 0.0011 |
| VASP | r2scan+rvv10 (spin) | 500 | Br4Cu3 | 23.673 | 10 | −86.76819 |  | 0.0186 |
| VASP | r2scan+rvv10 | 500 | Br4Cu3 | 23.673 | 10 | −86.76499 |  | 0.0056 |
| VASP | r2scan+rvv10 (spin) | 500 | Br4Cu3 | 23.673 | 18 | −86.76785 |  | 0.0176 |
| VASP | r2scan+rvv10 (spin) | 500 | Br8Cu6 | 23.673 | 13 | −173.54582 |  | 0.0093 |
| VASP | r2scan+rvv10 | 500 | Br4Cu3 | 23.673 | 14 | −86.76822 |  | 0.0040 |
| VASP | r2scan+rvv10 (spin) | 600 | Br4Cu3 | 23.673 | 20 | −86.77556 | 0.049 | 0.0066 |
| VASP | r2scan+rvv10 (spin) | 600 | Br4Cu3 | 23.673 | 20 | −86.77556 | 0.066 | 0.0067 |
| VASP | r2scan+rvv10 (spin) | 500 | Hg2Br4 | 34.572 | 9 | −152.83681 |  | 0.0221 |
| VASP | r2scan+rvv10 | 600 | Hg2Br4 | 32.119 | 7 | −152.87808 | 0.015 | 0.0023 |
| VASP | r2scan+rvv10 | 600 | Hg2Br4 | 32.093 | 7 | −152.87812 | 0.001 | 0.0008 |
| VASP | r2scan+rvv10 | 600 | Hg2Br4 | 32.093 | 32 | −152.90248 | −0.039 | 0.0151 |
| VASP | r2scan+rvv10 (spin) | 500 | Na1Br1 | 26.321 | 10 | −19.96829 |  | 0.0000 |
| VASP | r2scan+rvv10 | 600 | Na1Br1 | 25.461 | 8 | −19.97009 | 0.025 | 0.0000 |
| VASP | r2scan+rvv10 | 600 | Na1Br1 | 25.461 | 20 | −19.97332 | 0.043 | 0.0000 |
| VASP | r2scan+rvv10 (spin) | 500 | Pd4Br8 | 29.590 | 8 | −193.35502 |  | 0.1436 |
| VASP | r2scan+rvv10 | 600 | Pd4Br8 | 26.268 | 6 | −193.61720 | −0.023 | 0.0085 |
| VASP | r2scan+rvv10 | 600 | Pd4Br8 | 25.935 | 6 | −193.64694 | 0.055 | 0.0117 |
| VASP | r2scan+rvv10 | 600 | Pd4Br8 | 25.935 | 24 | −193.62685 | 0.113 | 0.0364 |
| VASP | r2scan+rvv10 (spin) | 500 | Hg1Pd3 | 16.171 | 12 | −112.62493 |  | 0.0000 |
| VASP | r2scan+rvv10 | 600 | Hg1Pd3 | 15.916 | 21 | −112.62459 | −0.029 | 0.0000 |
| VASP | r2scan+rvv10 (spin) | 500 | Hg1Pd3 | 15.916 | 48 | −112.59358 |  | 0.0000 |
| VASP | r2scan+rvv10 | 500 | Hg1Pd3 | 15.916 | 48 | −112.59358 |  | 0.0000 |
| VASP | r2scan+rvv10 | 600 | Hg1Pd3 | 15.916 | 180 | −112.63591 | −0.100 | 0.0000 |
| VASP | r2scan+rvv10 (spin) | 500 | Ca2Br4 | 33.044 | 10 | −89.39726 |  | 0.0088 |
| VASP | r2scan+rvv10 | 600 | Ca2Br4 | 32.119 | 9 | −89.41488 | 0.013 | 0.0070 |
| VASP | r2scan+rvv10 | 600 | Ca2Br4 | 32.119 | 30 | −89.42229 | 0.006 | 0.0086 |
| VASP | r2scan+rvv10 (spin) | 500 | Cu1Br2 | 26.132 | 21 | −37.89992 |  | 0.0207 |
| VASP | r2scan+rvv10 (spin) | 600 | Cu1Br2 | 25.217 | 21 | −37.93072 | −0.018 | 0.0063 |
| VASP | r2scan+rvv10 (spin) | 600 | Cu1Br2 | 25.122 | 21 | −37.93105 | 0.013 | 0.0013 |
| VASP | r2scan+rvv10 (spin) | 600 | Cu1Br2 | 25.122 | 117 | −37.93084 | 0.036 | 0.0017 |
| VASP | r2scan+rvv10 | 500 | Cu1Br2 | 25.122 | 36 | −37.80992 |  | 0.0084 |
| VASP | r2scan+rvv10 (spin) | 500 | Cu1Br2 | 25.122 | 36 | −37.93491 |  | 0.0014 |
| VASP | r2scan+rvv10 (spin) | 500 | Cu2Br4 | 25.122 | 34 | −75.84621 |  | 0.0132 |
| VASP | r2scan+rvv10 (spin) | 500 | Cu1Br2 | 25.122 | 41 | −37.93497 |  | 0.0012 |
| VASP | r2scan+rvv10 (spin) | 500 | Cu2Br4 | 25.122 | 21 | −75.87163 |  | 0.0099 |
| VASP | r2scan+rvv10 (spin) | 500 | Cu2Br4 | 25.122 | 28 | −75.88803 |  | 0.0115 |
| VASP | r2scan+rvv10 (spin) | 500 | Cu1Br2 | 25.122 | 50 | −37.93508 |  | 0.0010 |
| VASP | r2scan+rvv10 (spin) | 500 | Cu2Br4 | 25.122 | 37 | −75.85666 |  | 0.0209 |
| VASP | r2scan+rvv10 (spin) | 500 | Cu1Br2 | 25.122 | 46 | −37.93512 |  | 0.0007 |
| VASP | r2scan+rvv10 (spin) | 600 | Cu2Br4 | 25.122 | 50 | −75.88121 | −0.038 | 0.0110 |
| VASP | r2scan+rvv10 (spin) | 500 | Cu1Br2 | 26.132 | 57 | −37.90015 |  | 0.0210 |
| VASP | r2scan+rvv10 (spin) | 500 | Cu2Br4 | 26.132 | 34 | −75.85753 |  | 0.0291 |
| VASP | r2scan+rvv10 (spin) | 500 | Cu1Br2 | 26.132 | 60 | −37.90014 |  | 0.0207 |
| VASP | r2scan+rvv10 (spin) | 600 | Cu2Br4 | 24.938 | 13 | −75.88659 | −0.019 | 0.0042 |
| VASP | r2scan+rvv10 (spin) | 600 | Cu2Br4 | 24.890 | 17 | −75.88864 | 0.009 | 0.0015 |
| VASP | r2scan+rvv10 (spin) | 600 | Cu2Br4 | 24.890 | 43 | −75.88855 | 0.021 | 0.0007 |
| VASP | r2scan+rvv10 (spin) | 500 | Cu2O2 | 10.677 | 42 | −35.73753 |  | 0.0055 |
| VASP | r2scan+rvv10 (spin) | 600 | Cu2O2 | 10.638 | 57 | −35.72753 | −0.045 | 0.0028 |
| VASP | r2scan+rvv10 | 500 | Cu2O2 | 10.638 | 86 | −35.61277 |  | 0.0047 |
| VASP | r2scan+rvv10 (spin) | 500 | Cu2O2 | 10.638 | 86 | −35.73979 |  | 0.0046 |
| VASP | r2scan+rvv10 (spin) | 500 | Cu2O2 | 10.638 | 86 | −35.78829 |  | 0.0045 |
| VASP | r2scan+rvv10 (spin) | 500 | Cu4O4 | 10.638 | 48 | −71.57900 |  | 0.0021 |
| VASP | r2scan+rvv10 (spin) | 500 | Cu4O4 | 10.638 | 48 | −71.57279 |  | 0.0023 |
| VASP | r2scan+rvv10 (spin) | 500 | Cu4O4 | 10.638 | 50 | −71.60524 |  | 0.1669 |
| VASP | r2scan+rvv10 (spin) | 500 | Cu2O2 | 10.638 | 95 | −35.73916 |  | 0.0037 |
| VASP | r2scan+rvv10 (spin) | 500 | Cu8O8 | 10.638 | 24 | −143.19536 |  | 0.0030 |
| VASP | r2scan+rvv10 (spin) | 500 | Cu4O4 | 10.638 | 44 | −71.63940 |  | 0.0031 |
| VASP | r2scan+rvv10 (spin) | 500 | Cu2O2 | 10.638 | 88 | −35.73870 |  | 0.0046 |
| VASP | r2scan+rvv10 (spin) | 600 | Cu4O4 | 10.656 | 21 | −71.61367 | 0.122 | 0.0061 |
| VASP | r2scan+rvv10 | 600 | Cu2O2 | 10.626 | 57 | −35.60777 | −0.102 | 0.0118 |
| VASP | r2scan+rvv10 (spin) | 600 | Cu4O4 | 10.656 | 58 | −71.61336 | −0.025 | 0.0073 |
| VASP | r2scan+rvv10 | 600 | Cu2O2 | 10.626 | 694 | −35.60685 | −0.094 | 0.0124 |
| VASP | r2scan+rvv10 (spin) | 500 | Pd6Br12 | 29.784 | 6 | −290.00830 |  | 0.1121 |
| VASP | r2scan+rvv10 | 600 | Pd6Br12 | 26.311 | 4 | −290.37679 | −0.017 | 0.0077 |
| VASP | r2scan+rvv10 | 600 | Pd6Br12 | 26.311 | 12 | −290.35720 | 0.070 | 0.0148 |
| VASP | r2scan+rvv10 (spin) | 500 | Ca1Na2Br4 | 30.550 | 11 | −84.62855 |  | 0.0292 |
| VASP | r2scan+rvv10 | 600 | Ca1Na2Br4 | 29.218 | 8 | −84.64713 | 0.040 | 0.0013 |
| VASP | r2scan+rvv10 | 600 | Ca1Na2Br4 | 29.218 | 24 | −84.65698 | 0.032 | 0.0034 |
| VASP | r2scan+rvv10 (spin) | 500 | Cu2O2 | 10.639 | 27 | −35.74220 |  | 0.0000 |
| VASP | r2scan+rvv10 (spin) | 600 | Cu2O2 | 10.641 | 42 | −35.72756 | 0.002 | 0.0000 |
| VASP | r2scan+rvv10 | 500 | Cu2O2 | 10.641 | 62 | −35.61375 |  | 0.0000 |
| VASP | r2scan+rvv10 (spin) | 500 | Cu2O2 | 10.641 | 62 | −35.74087 |  | 0.0000 |
| VASP | r2scan+rvv10 (spin) | 500 | Cu2O2 | 10.641 | 62 | −35.78934 |  | 0.0000 |
| VASP | r2scan+rvv10 (spin) | 500 | Cu4O4 | 10.641 | 36 | −71.57478 |  | 0.0000 |
| VASP | r2scan+rvv10 (spin) | 500 | Cu4O4 | 10.641 | 48 | −71.60812 |  | 0.1668 |
| VASP | r2scan+rvv10 (spin) | 500 | Cu2O2 | 10.641 | 80 | −35.74063 |  | 0.0000 |
| VASP | r2scan+rvv10 (spin) | 500 | Cu4O4 | 10.641 | 32 | −71.64009 |  | 0.0002 |
| VASP | r2scan+rvv10 (spin) | 500 | Cu2O2 | 10.641 | 64 | −35.73967 |  | 0.0000 |
| VASP | r2scan+rvv10 (spin) | 500 | Cu8O8 | 10.641 | 18 | −143.19284 |  | 0.0000 |
| VASP | r2scan+rvv10 (spin) | 600 | Cu4O4 | 10.660 | 17 | −71.61243 | −0.337 | 0.0032 |
| VASP | r2scan+rvv10 | 600 | Cu2O2 | 10.621 | 42 | −35.60785 | −0.045 | 0.0000 |
| VASP | r2scan+rvv10 | 600 | Cu2O2 | 10.621 | 392 | −35.60747 | 0.004 | 0.0000 |
| VASP | r2scan+rvv10 (spin) | 500 | Na6Ca1Br8 | 28.276 | 3 | −164.50874 |  | 0.0333 |
| VASP | r2scan+rvv10 | 600 | Na6Ca1Br8 | 27.272 | 3 | −164.52958 | 0.038 | 0.0033 |
| VASP | r2scan+rvv10 | 600 | Na6Ca1Br8 | 27.272 | 8 | −164.55187 | 0.036 | 0.0058 |
